# Tests for magnetic moments: K3TaNbRuO9

The nominal charges in K3TaNbRuO9 are K +1, Ta +5, Nb +5, Ru +5 and O -2.

Our DFT code, spin-polarised r²SCAN+U with U in eV of Ru 3.46, polymorph F2 (state F2-1), seeded moments: free atoms (some lines and columns)
Crystal: 60 atoms, lattice volume = 761.276 Å³
Starting moments: Σ|m| = 14.74 μB on 18 of 60 sites
SCF iter   1: F=-120304.427806 eV  dr2=3.76e2  M=5.551 μB ∫|m|=9.650 μB
SCF iter   2: F=-120571.263260 eV  dr2=6.12e1  M=11.985 μB ∫|m|=12.916 μB
SCF iter  10: F=-120608.246981 eV  dr2=8.17e-4  M=12.000 μB ∫|m|=12.549 μB
SCF iter  18: F=-120608.279508 eV  dr2=5.18e-5  M=12.000 μB ∫|m|=12.434 μB
SCF converged after 18 iterations
Magnetization: 12.0000 μB (252.0000 up, 240.0000 down)
Absolute magnetization: 12.4581 μB (∫|ρ↑−ρ↓|, with the PAW one-centre terms)
E sigma→0 (E₀):  -120608.279508 eV

Our DFT code, spin-polarised r²SCAN+U with U in eV of Ru 3.46, polymorph F2 (state F2-1), seeded moments: nominal charges (some lines and columns)
Crystal: 60 atoms, lattice volume = 761.276 Å³
Starting moments: Σ|m| = 14.14 μB on 18 of 60 sites
SCF iter   1: dr2=4.45e2  M=5.045 μB ∫|m|=8.789 μB
SCF iter   2: dr2=6.76e1  M=12.000 μB ∫|m|=12.312 μB
SCF iter   9: dr2=2.45e-3  M=12.000 μB ∫|m|=12.353 μB
SCF iter  17: F=-120608.279511 eV  dr2=4.70e-5  M=12.000 μB ∫|m|=12.434 μB
SCF converged after 17 iterations
Magnetization: 12.0000 μB (252.0000 up, 240.0000 down)
Absolute magnetization: 12.4589 μB (∫|ρ↑−ρ↓|, with the PAW one-centre terms)
E sigma→0 (E₀):  -120608.279511 eV

Our DFT code, spin-polarised r²SCAN+U with U in eV of Ru 3.46, polymorph F2 (state F2-1), seeded moments: last state (some lines and columns)
Crystal: 60 atoms, lattice volume = 761.276 Å³
Starting moments: Σ|m| = 10.14 μB on 15 of 60 sites
SCF iter   1: dr2=4.60e2  M=4.083 μB ∫|m|=7.114 μB
SCF iter   2: dr2=5.40e1  M=11.997 μB ∫|m|=12.194 μB
SCF iter   7: dr2=5.80e-2  M=12.000 μB ∫|m|=12.405 μB
SCF iter  13: F=-120608.279503 eV  dr2=5.29e-5  M=12.000 μB ∫|m|=12.436 μB
SCF converged after 13 iterations
Magnetization: 12.0000 μB (252.0000 up, 240.0000 down)
Absolute magnetization: 12.4607 μB (∫|ρ↑−ρ↓|, with the PAW one-centre terms)
E sigma→0 (E₀):  -120608.279503 eV

Our DFT code, spin-polarised r²SCAN+U with U in eV of Ru 3.46, polymorph F3 (state F3-1), seeded moments: free atoms (some lines and columns)
Crystal: 30 atoms, lattice volume = 398.786 Å³
Starting moments: Σ|m| = 7.06 μB on 10 of 30 sites
SCF iter   1: F=-60266.739149 eV  dr2=6.29e1  M=6.000 μB ∫|m|=6.561 μB
SCF iter   2: F=-60296.660654 eV  dr2=1.50e1  M=6.000 μB ∫|m|=6.609 μB
SCF iter   9: F=-60304.193776 eV  dr2=2.13e-4  M=6.000 μB ∫|m|=6.419 μB
SCF iter  16: F=-60304.209815 eV  dr2=1.32e-5  M=6.000 μB ∫|m|=6.310 μB
SCF converged after 16 iterations
Magnetization: 6.0000 μB (126.0000 up, 120.0000 down)
Absolute magnetization: 6.3291 μB (∫|ρ↑−ρ↓|, with the PAW one-centre terms)
E sigma→0 (E₀):  -60304.209815 eV

Our DFT code, spin-polarised r²SCAN+U with U in eV of Ru 3.46, polymorph F3 (state F3-1), seeded moments: nominal charges (some lines and columns)
Crystal: 30 atoms, lattice volume = 398.786 Å³
Starting moments: Σ|m| = 6.76 μB on 10 of 30 sites
SCF iter   1: dr2=8.04e1  M=6.000 μB ∫|m|=6.174 μB
SCF iter   2: dr2=1.85e1  M=6.000 μB ∫|m|=6.243 μB
SCF iter  10: F=-60304.090246 eV  dr2=1.91e-1  M=6.000 μB ∫|m|=6.273 μB
SCF iter  19: F=-60304.209819 eV  dr2=6.24e-6  M=6.000 μB ∫|m|=6.309 μB
SCF converged after 19 iterations
Magnetization: 6.0000 μB (126.0000 up, 120.0000 down)
Absolute magnetization: 6.3279 μB (∫|ρ↑−ρ↓|, with the PAW one-centre terms)
E sigma→0 (E₀):  -60304.209819 eV

Our DFT code, spin-polarised r²SCAN+U with U in eV of Ru 3.46, polymorph F3 (state F3-1), seeded moments: last state (some lines and columns)
Crystal: 30 atoms, lattice volume = 398.786 Å³
Starting moments: Σ|m| = 4.9 μB on 8 of 30 sites
SCF iter   1: dr2=6.95e1  M=6.000 μB ∫|m|=6.158 μB
SCF iter   2: dr2=1.42e1  M=6.000 μB ∫|m|=6.202 μB
SCF iter   7: dr2=1.89e-2  M=6.000 μB ∫|m|=6.316 μB
SCF iter  13: F=-60304.209818 eV  dr2=8.89e-6  M=6.000 μB ∫|m|=6.310 μB
SCF converged after 13 iterations
Magnetization: 6.0000 μB (126.0000 up, 120.0000 down)
Absolute magnetization: 6.3289 μB (∫|ρ↑−ρ↓|, with the PAW one-centre terms)
E sigma→0 (E₀):  -60304.209818 eV
